# More states and competing phases in DFT: Mg5Zn8Sn5O4F28

DFT here is VASP in r²SCAN+rVV10.

S3, as DFT relaxed it:
P1; a 6.459, b 10.072, c 10.422, α 110.0, β 90.2, γ 94.9
Mg 0.591 0.325 0.789
Mg 0.106 0.337 0.950
Mg 0.565 0.963 0.522
Mg 0.552 0.997 0.830
Mg 0.056 0.005 0.987
Zn 0.056 0.012 0.679
Zn 0.591 0.329 0.113
Zn 0.335 0.649 0.234
Zn 0.329 0.669 0.880
Zn 0.555 0.961 0.118
Zn 0.101 0.358 0.264
Zn 0.121 0.388 0.665
Zn 0.392 0.639 0.563
Sn 0.154 0.025 0.343
Sn 0.770 0.625 0.049
Sn 0.671 0.322 0.434
Sn 0.907 0.678 0.720
Sn 0.801 0.613 0.354
O 0.205 0.595 0.688
O 0.583 0.541 0.172
O 0.642 0.544 0.501
O 0.808 0.376 0.269
F 0.141 0.500 0.887
F 0.127 0.487 0.132
F 0.393 0.320 0.647
F 0.798 0.371 0.951
F 0.600 0.119 0.717
F 0.596 0.121 0.025
F 0.254 0.018 0.840
F 0.061 0.220 0.757
F 0.148 0.804 0.266
F 0.559 0.537 0.873
F 0.404 0.310 0.938
F 0.852 0.969 0.120
F 0.525 0.843 0.906
F 0.527 0.769 0.393
F 0.058 0.209 0.054
F 0.457 0.744 0.089
F 0.813 0.386 0.684
F 0.233 0.566 0.385
F 0.267 0.005 0.125
F 0.277 0.004 0.536
F 0.500 0.000 0.328
F 0.378 0.302 0.253
F 0.092 0.800 0.916
F 0.054 0.800 0.613
F 0.040 0.340 0.464
F 0.519 0.846 0.647
F 0.861 0.991 0.520
F 0.858 0.981 0.830
Mg has 6 F at 1.91–2.21 Å; Zn has 4 to 6 O/F at 1.91–2.28 Å; Sn has 3 or 4 O/F at 2.08–2.41 Å.

The relaxation of S3 on the coarser k-mesh, printed by the script:
step   energy/eV  volume/Å³  force/(eV/Å)  pressure/GPa  cycles
   1  -448.12709    638.555        0.3532         0.372      12
   2  -448.10029    625.867         0.373         1.757      17
   3   -448.1717    634.793        0.0821         0.078      16
   4  -448.17294    634.256        0.0426         0.026      16
   5  -448.17578    634.317        0.0243         0.075      15

VASP's OSZICAR for S3, on the final 4×3×3 k-mesh:
       N       E                     dE             d eps       ncg     rms          rms(c)
DAV:   1    -0.448323454182E+03   -0.44832E+03   -0.90927E+00 17265   0.299E+01    0.357E+00
DAV:   2    -0.448062879357E+03    0.26057E+00   -0.20320E+00 14520   0.296E+01    0.124E+00
DAV:   3    -0.448164378989E+03   -0.10150E+00   -0.12925E+00 18780   0.120E+01    0.102E+00
DAV:   4    -0.448178689541E+03   -0.14311E-01   -0.15008E-01 18780   0.394E+00    0.794E-01
DAV:   5    -0.448182855027E+03   -0.41655E-02   -0.33087E-02 19380   0.143E+00    0.302E-01
DAV:   6    -0.448181283037E+03    0.15720E-02   -0.96683E-03 16770   0.126E+00    0.805E-02
DAV:   7    -0.448181857310E+03   -0.57427E-03   -0.22524E-03 17040   0.583E-01    0.386E-02
DAV:   8    -0.448181852533E+03    0.47770E-05   -0.75869E-04 14355   0.382E-01    0.277E-02
DAV:   9    -0.448181700260E+03    0.15227E-03   -0.62644E-04 17595   0.160E-01    0.121E-02
DAV:  10    -0.448181673285E+03    0.26975E-04   -0.30477E-05  9615   0.939E-02    0.752E-03
DAV:  11    -0.448181641691E+03    0.31593E-04   -0.19538E-05  8715   0.615E-02    0.291E-03
DAV:  12    -0.448181639399E+03    0.22922E-05   -0.82955E-06  7410   0.494E-02
   1 F= -.44818164E+03 E0= -.44818164E+03  d E =-.189976E-24

S9, as DFT relaxed it:
P1; a 6.478, b 10.070, c 10.372, α 70.6, β 90.0, γ 84.8
Mg 0.941 0.016 0.320
Mg 0.894 0.338 0.047
Mg 0.434 0.965 0.480
Mg 0.448 0.960 0.880
Mg 0.947 0.006 0.009
Zn 0.411 0.329 0.209
Zn 0.406 0.332 0.882
Zn 0.661 0.651 0.763
Zn 0.673 0.673 0.119
Zn 0.449 0.005 0.165
Zn 0.897 0.361 0.732
Zn 0.877 0.392 0.330
Zn 0.604 0.640 0.435
Sn 0.847 0.026 0.658
Sn 0.228 0.629 0.947
Sn 0.326 0.323 0.561
Sn 0.093 0.683 0.279
Sn 0.196 0.614 0.644
O 0.797 0.599 0.309
O 0.415 0.542 0.824
O 0.357 0.544 0.497
O 0.189 0.379 0.727
F 0.854 0.501 0.110
F 0.867 0.487 0.865
F 0.603 0.329 0.356
F 0.199 0.373 0.042
F 0.399 0.122 0.288
F 0.403 0.121 0.961
F 0.751 0.024 0.160
F 0.932 0.223 0.243
F 0.849 0.806 0.730
F 0.443 0.546 0.120
F 0.596 0.310 0.055
F 0.152 0.965 0.880
F 0.474 0.847 0.086
F 0.468 0.772 0.606
F 0.942 0.210 0.941
F 0.530 0.753 0.901
F 0.183 0.397 0.311
F 0.765 0.568 0.612
F 0.734 0.002 0.875
F 0.723 0.009 0.459
F 0.498 0.004 0.673
F 0.621 0.302 0.741
F 0.908 0.802 0.083
F 0.944 0.810 0.382
F 0.956 0.342 0.532
F 0.481 0.847 0.353
F 0.138 0.995 0.472
F 0.136 0.990 0.170
Mg has 6 F at 1.91–2.21 Å; Zn has 4 to 6 O/F at 1.92–2.26 Å; Sn has 3 or 4 O/F at 2.08–2.40 Å.

The relaxation of S9 on the coarser k-mesh, printed by the script:
step   energy/eV  volume/Å³  force/(eV/Å)  pressure/GPa  cycles
   1  -447.98491     639.56        0.3578         0.351      13
   2  -447.95704     626.84        0.3972         1.541      16
   3  -448.03406    635.807        0.0661         0.095      14
   4  -448.03655    635.414        0.0356        -0.005      15
   5  -448.04013    635.414        0.0357        -0.012      15
   6  -447.98759    648.205        0.0946        -1.287      16
   7  -448.04123    635.254        0.0251         0.042      17

VASP's OSZICAR for S9, on the final 4×3×3 k-mesh:
       N       E                     dE             d eps       ncg     rms          rms(c)
DAV:   1    -0.448241744388E+03   -0.44824E+03   -0.96906E+00 18345   0.296E+01    0.353E+00
DAV:   2    -0.447968282126E+03    0.27346E+00   -0.15302E+00 14760   0.270E+01    0.132E+00
DAV:   3    -0.448023618778E+03   -0.55337E-01   -0.84977E-01 18360   0.108E+01    0.946E-01
DAV:   4    -0.448039042067E+03   -0.15423E-01   -0.16513E-01 17970   0.397E+00    0.751E-01
DAV:   5    -0.448042591939E+03   -0.35499E-02   -0.42150E-02 17040   0.255E+00    0.312E-01
DAV:   6    -0.448040552858E+03    0.20391E-02   -0.15997E-02 15210   0.209E+00    0.912E-02
DAV:   7    -0.448041590457E+03   -0.10376E-02   -0.10331E-02 19380   0.703E-01    0.535E-02
DAV:   8    -0.448041582812E+03    0.76452E-05   -0.10158E-03 16305   0.287E-01    0.512E-02
DAV:   9    -0.448041374677E+03    0.20813E-03   -0.35190E-04 16740   0.296E-01    0.186E-02
DAV:  10    -0.448041300705E+03    0.73973E-04   -0.66898E-05 10995   0.175E-01    0.725E-03
DAV:  11    -0.448041249076E+03    0.51628E-04   -0.57799E-05 11085   0.787E-02    0.597E-03
DAV:  12    -0.448041242778E+03    0.62984E-05   -0.12727E-05  7410   0.499E-02
   1 F= -.44804124E+03 E0= -.44804124E+03  d E =-.319352E-17

S16, as DFT relaxed it:
P1; a 6.475, b 10.162, c 10.169, α 71.4, β 89.7, γ 84.6
Mg 0.929 0.025 0.315
Mg 0.893 0.338 0.046
Mg 0.439 0.012 0.163
Mg 0.456 0.948 0.887
Mg 0.947 0.010 0.009
Zn 0.395 0.334 0.208
Zn 0.394 0.331 0.884
Zn 0.666 0.653 0.779
Zn 0.671 0.676 0.104
Zn 0.429 0.970 0.486
Zn 0.886 0.359 0.725
Zn 0.858 0.399 0.334
Zn 0.639 0.681 0.437
Sn 0.867 0.017 0.663
Sn 0.257 0.652 0.944
Sn 0.339 0.297 0.563
Sn 0.076 0.687 0.285
Sn 0.203 0.602 0.638
O 0.785 0.607 0.304
O 0.401 0.542 0.815
O 0.541 0.739 0.913
O 0.187 0.381 0.711
F 0.856 0.496 0.116
F 0.867 0.483 0.862
F 0.593 0.318 0.051
F 0.175 0.398 0.332
F 0.390 0.129 0.283
F 0.401 0.122 0.962
F 0.739 0.033 0.156
F 0.925 0.227 0.246
F 0.876 0.800 0.717
F 0.424 0.541 0.137
F 0.197 0.353 0.046
F 0.156 0.966 0.880
F 0.471 0.856 0.093
F 0.504 0.763 0.595
F 0.937 0.212 0.932
F 0.430 0.519 0.505
F 0.586 0.329 0.363
F 0.790 0.567 0.611
F 0.739 0.997 0.879
F 0.717 0.023 0.457
F 0.496 0.996 0.678
F 0.606 0.298 0.736
F 0.923 0.806 0.091
F 0.898 0.821 0.377
F 0.926 0.318 0.539
F 0.464 0.859 0.344
F 0.129 0.990 0.475
F 0.131 0.996 0.172
Mg has 6 O/F at 1.93–2.14 Å; Zn has 5 or 6 O/F at 1.93–2.26 Å; Sn has 3 or 4 O/F at 2.09–2.45 Å.

The relaxation of S16 on the coarser k-mesh, printed by the script:
step   energy/eV  volume/Å³  force/(eV/Å)  pressure/GPa  cycles
   1  -447.99153    635.589        0.3646         0.342      14
   2  -447.97089    622.958         0.376         1.742      16
   3  -448.04209    631.247        0.0818         0.045      19
   4  -448.03567    629.728        0.1269         0.053      14
   5  -448.05359    630.528        0.0456         0.031      16
   6  -448.05109    630.326        0.1021         0.063      14
   7  -448.05691    630.989        0.0274         0.058      13

VASP's OSZICAR for S16, on the final 4×3×3 k-mesh:
       N       E                     dE             d eps       ncg     rms          rms(c)
DAV:   1    -0.448532514736E+03   -0.44853E+03   -0.11406E+01 18300   0.349E+01    0.484E+00
DAV:   2    -0.447969553954E+03    0.56296E+00   -0.22179E+00 14790   0.337E+01    0.188E+00
DAV:   3    -0.447947212092E+03    0.22342E-01   -0.97633E-01 14550   0.219E+01    0.903E-01
DAV:   4    -0.447999815122E+03   -0.52603E-01   -0.67237E-01 15540   0.119E+01    0.894E-01
DAV:   5    -0.448066741130E+03   -0.66926E-01   -0.72671E-01 19350   0.466E+00    0.100E+00
DAV:   6    -0.448076055736E+03   -0.93146E-02   -0.33043E-02 19320   0.177E+00    0.122E+00
DAV:   7    -0.448077403051E+03   -0.13473E-02   -0.25000E-01 17190   0.725E+00    0.902E-01
DAV:   8    -0.448066263096E+03    0.11140E-01   -0.31364E-02 14670   0.323E+00    0.596E-01
DAV:   9    -0.448062922416E+03    0.33407E-02   -0.36813E-02 19350   0.142E+00    0.100E-01
DAV:  10    -0.448062872672E+03    0.49744E-04   -0.27400E-03 19230   0.608E-01    0.400E-02
DAV:  11    -0.448062738065E+03    0.13461E-03   -0.28603E-04 15705   0.255E-01    0.210E-02
DAV:  12    -0.448062640022E+03    0.98043E-04   -0.81206E-05 12015   0.142E-01    0.109E-02
DAV:  13    -0.448062596278E+03    0.43744E-04   -0.30957E-05  8160   0.804E-02    0.563E-03
DAV:  14    -0.448062601870E+03   -0.55927E-05   -0.13920E-05  7185   0.510E-02
   1 F= -.44806260E+03 E0= -.44806260E+03  d E =-.827151E-19

S21, as DFT relaxed it:
P1; a 6.478, b 9.917, c 10.421, α 71.5, β 88.1, γ 83.2
Mg 0.939 0.024 0.313
Mg 0.885 0.342 0.042
Mg 0.456 0.015 0.160
Mg 0.479 0.955 0.891
Mg 0.968 0.000 0.018
Zn 0.382 0.360 0.192
Zn 0.393 0.336 0.882
Zn 0.654 0.643 0.764
Zn 0.619 0.640 0.152
Zn 0.441 0.985 0.463
Zn 0.902 0.348 0.727
Zn 0.863 0.382 0.347
Zn 0.667 0.686 0.439
Sn 0.877 0.008 0.669
Sn 0.210 0.657 0.940
Sn 0.391 0.297 0.570
Sn 0.107 0.662 0.289
Sn 0.203 0.610 0.636
O 0.358 0.574 0.125
O 0.401 0.547 0.810
O 0.197 0.377 0.707
O 0.799 0.595 0.312
F 0.841 0.513 0.099
F 0.866 0.480 0.857
F 0.574 0.354 0.342
F 0.187 0.361 0.035
F 0.405 0.144 0.270
F 0.421 0.123 0.964
F 0.756 0.032 0.156
F 0.920 0.233 0.240
F 0.852 0.789 0.714
F 0.517 0.755 0.890
F 0.588 0.326 0.044
F 0.184 0.960 0.893
F 0.510 0.851 0.089
F 0.507 0.777 0.584
F 0.943 0.208 0.932
F 0.976 0.792 0.104
F 0.455 0.522 0.516
F 0.165 0.390 0.339
F 0.803 0.562 0.611
F 0.772 0.979 0.889
F 0.724 0.037 0.458
F 0.530 0.013 0.691
F 0.614 0.291 0.742
F 0.904 0.821 0.382
F 0.884 0.297 0.549
F 0.480 0.862 0.335
F 0.143 0.003 0.461
F 0.150 0.002 0.170
Mg has 6 F at 1.91–2.05 Å; Zn has 4 to 6 O/F at 1.91–2.19 Å; Sn has 3 or 4 O/F at 2.06–2.36 Å.

The relaxation of S21 on the coarser k-mesh, printed by the script:
step   energy/eV  volume/Å³  force/(eV/Å)  pressure/GPa  cycles
   1  -447.98175    637.372         0.358         0.309      15
   2    -447.976    624.705        0.3811         1.627      17
   3  -448.04381    630.883        0.0818         0.109      14
   4  -448.04832    630.603         0.025         0.046      13

VASP's OSZICAR for S21, on the final 4×3×3 k-mesh:
       N       E                     dE             d eps       ncg     rms          rms(c)
DAV:   1    -0.448377784935E+03   -0.44838E+03   -0.10150E+01 16905   0.364E+01    0.463E+00
DAV:   2    -0.447905094812E+03    0.47269E+00   -0.29477E+00 14700   0.379E+01    0.177E+00
DAV:   3    -0.447902321228E+03    0.27736E-02   -0.10625E+00 14910   0.231E+01    0.933E-01
DAV:   4    -0.448001877579E+03   -0.99556E-01   -0.11440E+00 17040   0.120E+01    0.974E-01
DAV:   5    -0.448053220473E+03   -0.51343E-01   -0.55411E-01 19380   0.368E+00    0.924E-01
DAV:   6    -0.448055865199E+03   -0.26447E-02   -0.22639E-02 18720   0.159E+00    0.109E+00
DAV:   7    -0.448052966962E+03    0.28982E-02   -0.84079E-02 16650   0.646E+00    0.384E-01
DAV:   8    -0.448052235129E+03    0.73183E-03   -0.15664E-02 16290   0.266E+00    0.242E-01
DAV:   9    -0.448053280000E+03   -0.10449E-02   -0.93572E-03 16995   0.119E+00    0.127E-01
DAV:  10    -0.448053404318E+03   -0.12432E-03   -0.18939E-03 15630   0.102E+00    0.244E-02
DAV:  11    -0.448053423458E+03   -0.19140E-04   -0.55094E-04 12675   0.505E-01    0.382E-02
DAV:  12    -0.448053402626E+03    0.20832E-04   -0.53137E-04 12165   0.391E-01    0.143E-02
DAV:  13    -0.448053531844E+03   -0.12922E-03   -0.68457E-04 13695   0.133E-01    0.172E-02
DAV:  14    -0.448053533590E+03   -0.17465E-05   -0.25101E-05  7380   0.548E-02
   1 F= -.44805353E+03 E0= -.44805353E+03  d E =-.504071E-15

S63, as DFT relaxed it:
P1; a 6.510, b 9.787, c 10.271, α 72.1, β 89.4, γ 84.1
Mg 0.883 0.316 0.048
Mg 0.693 0.651 0.763
Mg 0.435 0.013 0.170
Mg 0.471 0.945 0.884
Mg 0.859 0.375 0.336
Zn 0.925 0.002 0.328
Zn 0.382 0.364 0.190
Zn 0.383 0.322 0.887
Zn 0.658 0.660 0.112
Zn 0.441 0.985 0.493
Zn 0.909 0.347 0.730
Zn 0.637 0.675 0.453
Zn 0.938 0.964 0.029
Sn 0.937 0.025 0.661
Sn 0.148 0.664 0.959
Sn 0.406 0.317 0.566
Sn 0.162 0.663 0.272
Sn 0.215 0.615 0.634
O 0.362 0.587 0.128
O 0.951 0.745 0.093
O 0.426 0.537 0.511
O 0.199 0.378 0.720
F 0.457 0.532 0.803
F 0.830 0.474 0.129
F 0.856 0.473 0.873
F 0.574 0.352 0.339
F 0.184 0.348 0.043
F 0.389 0.144 0.283
F 0.397 0.108 0.964
F 0.736 0.024 0.162
F 0.925 0.214 0.253
F 0.870 0.811 0.713
F 0.578 0.737 0.900
F 0.579 0.313 0.046
F 0.184 0.903 0.904
F 0.500 0.852 0.092
F 0.515 0.770 0.607
F 0.948 0.184 0.939
F 0.143 0.420 0.321
F 0.813 0.562 0.621
F 0.752 0.986 0.870
F 0.727 0.043 0.483
F 0.430 0.002 0.686
F 0.623 0.290 0.748
F 0.769 0.584 0.319
F 0.869 0.803 0.405
F 0.881 0.311 0.535
F 0.465 0.867 0.353
F 0.134 0.986 0.484
F 0.137 0.979 0.179
Mg has 6 F at 1.89–2.05 Å; Zn has 5 or 6 O/F at 1.93–2.24 Å; Sn has 3 or 4 O/F at 2.07–2.39 Å.

The relaxation of S63 on the coarser k-mesh, printed by the script:
step   energy/eV  volume/Å³  force/(eV/Å)  pressure/GPa  cycles
   1  -447.86724    622.464        0.3692         0.397      15
   2  -447.84088    610.095        0.3823         1.976      17
   3  -447.92097     619.01        0.0627         0.008      15
   4  -447.92052    618.555        0.0575         0.138      15
   5  -447.92522    619.302        0.0198         0.033      15

VASP's OSZICAR for S63, on the final 4×3×3 k-mesh:
       N       E                     dE             d eps       ncg     rms          rms(c)
DAV:   1    -0.448075373960E+03   -0.44808E+03   -0.92449E+00 17415   0.299E+01    0.355E+00
DAV:   2    -0.447815547284E+03    0.25983E+00   -0.20471E+00 14820   0.294E+01    0.121E+00
DAV:   3    -0.447913808030E+03   -0.98261E-01   -0.11912E+00 19020   0.105E+01    0.998E-01
DAV:   4    -0.447926103658E+03   -0.12296E-01   -0.12392E-01 19200   0.361E+00    0.758E-01
DAV:   5    -0.447929429119E+03   -0.33255E-02   -0.27845E-02 19125   0.147E+00    0.233E-01
DAV:   6    -0.447928182133E+03    0.12470E-02   -0.78261E-03 19350   0.764E-01    0.775E-02
DAV:   7    -0.447928620994E+03   -0.43886E-03   -0.89511E-04 16260   0.433E-01    0.320E-02
DAV:   8    -0.447928580610E+03    0.40383E-04   -0.40847E-04 15195   0.287E-01    0.223E-02
DAV:   9    -0.447928496765E+03    0.83846E-04   -0.15144E-04 13755   0.107E-01    0.105E-02
DAV:  10    -0.447928437484E+03    0.59280E-04   -0.32091E-05  9255   0.866E-02    0.452E-03
DAV:  11    -0.447928423953E+03    0.13531E-04   -0.12413E-05  7455   0.667E-02
   1 F= -.44792842E+03 E0= -.44792842E+03  d E =-.307812E-30

SnO, as DFT relaxed it:
P4/nmm (origin choice 1); a 3.799, b 3.799, c 4.788, α 90.0, β 90.0, γ 90.0
Sn 2c 0.000 0.500 0.240
O 2a 0.500 0.500 0.000
Sn has 4 O at 2.22 Å.

The relaxation of SnO on the coarser k-mesh, printed by the script:
step  energy/eV  volume/Å³  force/(eV/Å)  pressure/GPa  cycles
   1  -65.83382     72.066        0.0742        -1.022      11
   2  -65.84218     70.632        0.0673        -0.401      12
   3  -65.84531     68.725        0.0149         0.218      12
   4  -65.84552     69.125        0.0035         0.001      12

VASP's OSZICAR for SnO, on the final 6×6×5 k-mesh:
       N       E                     dE             d eps       ncg     rms          rms(c)
DAV:   1    -0.658353392961E+02   -0.65835E+02   -0.11256E+00  4432   0.157E+01    0.975E-01
DAV:   2    -0.658415168385E+02   -0.61775E-02   -0.51910E-02  4096   0.167E+00    0.661E-01
DAV:   3    -0.658473967994E+02   -0.58800E-02   -0.17472E-02  3952   0.863E-01    0.191E-01
DAV:   4    -0.658477491210E+02   -0.35232E-03   -0.22286E-03  4688   0.308E-01    0.514E-02
DAV:   5    -0.658476637924E+02    0.85329E-04   -0.14017E-04  3824   0.171E-01    0.175E-02
DAV:   6    -0.658476403427E+02    0.23450E-04   -0.19317E-05  4736   0.395E-02    0.125E-02
DAV:   7    -0.658475743533E+02    0.65989E-04   -0.21989E-05  3824   0.328E-02    0.445E-03
DAV:   8    -0.658475867071E+02   -0.12354E-04   -0.12115E-06  3472   0.986E-03    0.109E-03
DAV:   9    -0.658475854844E+02    0.12227E-05   -0.15871E-07  2640   0.536E-03    0.529E-04
DAV:  10    -0.658475856268E+02   -0.14236E-06   -0.83475E-08  2720   0.489E-03
   1 F= -.65847586E+02 E0= -.65847547E+02  d E =-.764038E-04

Sn5O6, as DFT relaxed it:
P21/c; a 13.535, b 4.829, c 5.796, α 90.0, β 92.7, γ 90.0
Sn 4e 0.599 0.003 0.181
Sn 4e 0.804 0.998 0.650
Sn 2a 0.000 0.500 0.500
O 4e 0.861 0.180 0.961
O 4e 0.057 0.197 0.293
O 4e 0.456 0.319 0.628
Sn has 3 or 6 O at 2.07–2.13 Å.

The relaxation of Sn5O6 on the coarser k-mesh, printed by the script:
step   energy/eV  volume/Å³  force/(eV/Å)  pressure/GPa  cycles
   1  -346.42145    394.015         0.133        -0.483      14
   2  -346.44874    386.171        0.1349         0.015      13
   3  -346.47065    377.886        0.0748         0.361      12
   4  -346.47471     377.45        0.0177         0.098      13
   5  -346.47595    378.392        0.0134        -0.027      15

VASP's OSZICAR for Sn5O6, on the final 5×4×2 k-mesh:
       N       E                     dE             d eps       ncg     rms          rms(c)
DAV:   1    -0.349189521461E+03   -0.34919E+03   -0.23745E+01  8440   0.825E+01    0.104E+01
DAV:   2    -0.346324817927E+03    0.28647E+01   -0.75106E+00  8744   0.741E+01    0.255E+00
DAV:   3    -0.346489933956E+03   -0.16512E+00   -0.26268E+00  8944   0.139E+01    0.164E+00
DAV:   4    -0.346490130947E+03   -0.19699E-03   -0.20167E-01  9048   0.756E+00    0.139E+00
DAV:   5    -0.346493090874E+03   -0.29599E-02   -0.37216E-02  9560   0.250E+00    0.707E-01
DAV:   6    -0.346494486304E+03   -0.13954E-02   -0.16495E-02  9432   0.261E+00    0.116E-01
DAV:   7    -0.346494714671E+03   -0.22837E-03   -0.44686E-03  8808   0.945E-01    0.221E-01
DAV:   8    -0.346494740850E+03   -0.26179E-04   -0.29210E-04  8496   0.212E-01    0.214E-01
DAV:   9    -0.346494696413E+03    0.44438E-04   -0.37898E-05  4976   0.253E-01    0.214E-01
DAV:  10    -0.346494571550E+03    0.12486E-03   -0.11319E-03  8600   0.130E+00    0.182E-01
DAV:  11    -0.346494221193E+03    0.35036E-03   -0.33671E-04  8624   0.226E-01    0.134E-01
DAV:  12    -0.346494140460E+03    0.80734E-04   -0.67143E-05  5896   0.424E-01    0.924E-02
DAV:  13    -0.346494180659E+03   -0.40199E-04   -0.17011E-04  6528   0.480E-01    0.398E-02
DAV:  14    -0.346494186878E+03   -0.62196E-05   -0.60234E-05  5632   0.971E-02
   1 F= -.34649419E+03 E0= -.34649419E+03  d E =-.157376E-18

Sn3O4, as DFT relaxed it:
P42/mbc; a 8.630, b 8.630, c 6.207, α 90.0, β 90.0, γ 90.0
Sn 8h 0.164 0.853 0.500
Sn 4d 0.000 0.500 0.750
O 8h 0.874 0.400 0.500
O 8g 0.169 0.331 0.750
Sn has 3 or 6 O at 2.06–2.21 Å.

The relaxation of Sn3O4 on the coarser k-mesh, printed by the script:
step   energy/eV  volume/Å³  force/(eV/Å)  pressure/GPa  cycles
   1  -429.27865    470.128        0.0799        -1.089      13
   2  -429.30535    460.787        0.0874         0.071      12
   3  -429.31248    462.206        0.0146         0.101      17

VASP's OSZICAR for Sn3O4, on the final 4×3×3 k-mesh:
       N       E                     dE             d eps       ncg     rms          rms(c)
DAV:   1    -0.429246691854E+03   -0.42925E+03   -0.62257E+00  5496   0.309E+01    0.331E+00
DAV:   2    -0.429331896286E+03   -0.85204E-01   -0.78165E-01  5784   0.780E+00    0.246E+00
DAV:   3    -0.429377024482E+03   -0.45128E-01   -0.26429E-01  5816   0.424E+00    0.532E-01
DAV:   4    -0.429372013246E+03    0.50112E-02   -0.39151E-02  5656   0.353E+00    0.633E-01
DAV:   5    -0.429371911072E+03    0.10217E-03   -0.16181E-02  5472   0.961E-01    0.214E-01
DAV:   6    -0.429372285140E+03   -0.37407E-03   -0.30804E-03  5472   0.989E-01    0.197E-01
DAV:   7    -0.429371868202E+03    0.41694E-03   -0.93248E-04  5440   0.261E-01    0.786E-02
DAV:   8    -0.429371762974E+03    0.10523E-03   -0.51280E-05  3400   0.174E-01    0.494E-02
DAV:   9    -0.429371676151E+03    0.86823E-04   -0.71783E-05  3688   0.757E-02    0.134E-02
DAV:  10    -0.429371662527E+03    0.13624E-04   -0.61377E-06  2248   0.543E-02    0.389E-03
DAV:  11    -0.429371681241E+03   -0.18713E-04   -0.42099E-06  2160   0.347E-02    0.734E-03
DAV:  12    -0.429371670783E+03    0.10458E-04   -0.36927E-06  2064   0.332E-02    0.153E-03
DAV:  13    -0.429371668425E+03    0.23588E-05   -0.30685E-06  2064   0.300E-02
   1 F= -.42937167E+03 E0= -.42937167E+03  d E =-.448602E-21

Sn3O2F2, as DFT relaxed it:
Pnma; a 12.236, b 5.308, c 8.600, α 90.0, β 90.0, γ 90.0
Sn 4c 0.083 0.250 0.690
Sn 4c 0.068 0.250 0.098
Sn 4c 0.218 0.750 0.871
O 8d 0.078 0.002 0.894
F 4c 0.163 0.750 0.644
F 4c 0.252 0.750 0.239
Sn has 3 or 4 O/F at 2.05–2.23 Å.

The relaxation of Sn3O2F2 on the coarser k-mesh, printed by the script:
step   energy/eV  volume/Å³  force/(eV/Å)  pressure/GPa  cycles
   1  -410.55264    585.314        0.1275        -0.812      12
   2  -410.58173    573.671        0.1326        -0.535      12
   3  -410.64947    564.816        0.0556         -0.18      14
   4  -410.66483    559.832         0.035         0.057      15
   5  -410.67324    557.085        0.0409         0.155      14
   6  -410.68277    555.175        0.0594         0.272      14
   7  -410.68509    556.277        0.0606         0.211      14
   8   -410.6882    557.904        0.0324         0.143      14
   9  -410.69013    558.526        0.0086         0.078      17

VASP's OSZICAR for Sn3O2F2, on the final 5×3×2 k-mesh:
       N       E                     dE             d eps       ncg     rms          rms(c)
DAV:   1    -0.411716938833E+03   -0.41172E+03   -0.16531E+01  7832   0.550E+01    0.754E+00
DAV:   2    -0.410565957839E+03    0.11510E+01   -0.36150E+00  7952   0.369E+01    0.311E+00
DAV:   3    -0.410704806931E+03   -0.13885E+00   -0.12468E+00  7896   0.688E+00    0.213E+00
DAV:   4    -0.410720634541E+03   -0.15828E-01   -0.25236E-01  8192   0.940E+00    0.113E+00
DAV:   5    -0.410708906953E+03    0.11728E-01   -0.65409E-02  8248   0.479E+00    0.343E-01
DAV:   6    -0.410709381550E+03   -0.47460E-03   -0.21961E-02  7632   0.169E+00    0.138E-01
DAV:   7    -0.410709423654E+03   -0.42104E-04   -0.18769E-03  7664   0.509E-01    0.116E-01
DAV:   8    -0.410709309630E+03    0.11402E-03   -0.51867E-04  6800   0.365E-01    0.459E-02
DAV:   9    -0.410708964722E+03    0.34491E-03   -0.35764E-04  6320   0.179E-01    0.202E-02
DAV:  10    -0.410709014802E+03   -0.50080E-04   -0.27538E-05  3752   0.142E-01    0.821E-03
DAV:  11    -0.410708986079E+03    0.28724E-04   -0.13385E-05  3208   0.614E-02    0.692E-03
DAV:  12    -0.410708977146E+03    0.89330E-05   -0.56430E-06  2976   0.637E-02    0.395E-03
DAV:  13    -0.410708964335E+03    0.12811E-04   -0.44968E-06  2952   0.493E-02    0.175E-03
DAV:  14    -0.410708964935E+03   -0.59981E-06   -0.45127E-06  2856   0.421E-02
   1 F= -.41070896E+03 E0= -.41070896E+03  d E =-.170040E-21

Zn4OF6, as DFT relaxed it:
P42/nmc (origin choice 1); a 6.842, b 6.842, c 5.026, α 90.0, β 90.0, γ 90.0
Zn 8g 0.500 0.254 0.195
O 2b 0.500 0.500 0.000
F 4d 0.500 0.000 0.866
F 8f 0.793 0.793 0.000
Zn has 4 O/F at 1.94–2.11 Å.

The relaxation of Zn4OF6 on the coarser k-mesh, printed by the script:
step   energy/eV  volume/Å³  force/(eV/Å)  pressure/GPa  cycles
   1  -166.07247    239.101        0.0568        -1.027       9
   2  -166.09643    235.769        0.0259        -0.161      16
   3  -166.09665    235.288        0.0068         0.077      12

VASP's OSZICAR for Zn4OF6, on the final 5×4×4 k-mesh:
       N       E                     dE             d eps       ncg     rms          rms(c)
DAV:   1    -0.166312619884E+03   -0.16631E+03   -0.67695E+00  6824   0.582E+01    0.287E+00
DAV:   2    -0.166084540418E+03    0.22808E+00   -0.15629E+00  5872   0.474E+01    0.642E-01
DAV:   3    -0.166102766248E+03   -0.18226E-01   -0.15747E-01  7904   0.354E+00    0.454E-01
DAV:   4    -0.166100074655E+03    0.26916E-02   -0.27160E-03  8312   0.196E+00    0.170E-01
DAV:   5    -0.166099463167E+03    0.61149E-03   -0.23002E-03  8648   0.590E-01    0.322E-02
DAV:   6    -0.166099478473E+03   -0.15306E-04   -0.38753E-04  5688   0.598E-01    0.148E-02
DAV:   7    -0.166099474337E+03    0.41359E-05   -0.10718E-04  4920   0.308E-01    0.129E-02
DAV:   8    -0.166099444723E+03    0.29614E-04   -0.41554E-05  4536   0.214E-01    0.211E-03
DAV:   9    -0.166099449828E+03   -0.51053E-05   -0.53089E-06  2960   0.319E-02
   1 F= -.16609945E+03 E0= -.16609945E+03  d E =-.359689E-20

Zn2SnO4, as DFT relaxed it:
Imma; a 5.981, b 6.229, c 8.651, α 90.0, β 90.0, γ 90.0
Zn 4e 0.000 0.250 0.141
Zn 4d 0.250 0.250 0.750
Sn 4b 0.500 0.000 0.000
O 8h 0.500 0.983 0.235
O 8i 0.734 0.750 0.001
Zn has 4 or 6 O at 1.98–2.15 Å; Sn has 6 O at 2.04–2.09 Å.

The relaxation of Zn2SnO4 on the coarser k-mesh, printed by the script:
step   energy/eV  volume/Å³  force/(eV/Å)  pressure/GPa  cycles
   1  -153.46615     162.28        0.0595        -1.186      14
   2  -153.47188    161.149        0.0047         0.089      14

VASP's OSZICAR for Zn2SnO4, on the final 5×5×5 k-mesh:
       N       E                     dE             d eps       ncg     rms          rms(c)
DAV:   1    -0.153541358695E+03   -0.15354E+03   -0.28923E+00  7512   0.107E+02    0.260E+00
DAV:   2    -0.153384187940E+03    0.15717E+00   -0.14294E+00  7312   0.615E+01    0.875E-01
DAV:   3    -0.153470724976E+03   -0.86537E-01   -0.94008E-01  9024   0.964E+00    0.121E+00
DAV:   4    -0.153474284524E+03   -0.35595E-02   -0.41691E-02  8712   0.326E+00    0.136E+00
DAV:   5    -0.153473757094E+03    0.52743E-03   -0.30479E-03  7624   0.273E+00    0.150E+00
DAV:   6    -0.153500951141E+03   -0.27194E-01   -0.14580E-01  6496   0.211E+01    0.192E+00
DAV:   7    -0.153481568134E+03    0.19383E-01   -0.31557E-02  6752   0.897E+00    0.230E+00
DAV:   8    -0.153472363076E+03    0.92051E-02   -0.21078E-02  6552   0.797E+00    0.962E-01
DAV:   9    -0.153471852993E+03    0.51008E-03   -0.53703E-03  7488   0.282E+00    0.288E-01
DAV:  10    -0.153471919686E+03   -0.66693E-04   -0.22746E-03  6432   0.143E+00    0.598E-02
DAV:  11    -0.153472095308E+03   -0.17562E-03   -0.21006E-03  8008   0.518E-01    0.918E-02
DAV:  12    -0.153472143747E+03   -0.48438E-04   -0.38173E-04  5864   0.403E-01    0.782E-02
DAV:  13    -0.153472173677E+03   -0.29931E-04   -0.17343E-04  5104   0.673E-01    0.228E-02
DAV:  14    -0.153472186349E+03   -0.12672E-04   -0.67033E-05  6256   0.215E-01    0.326E-02
DAV:  15    -0.153472193369E+03   -0.70202E-05   -0.13585E-05  4336   0.156E-01    0.329E-02
DAV:  16    -0.153472222548E+03   -0.29179E-04   -0.73976E-05  4960   0.493E-01    0.109E-02
DAV:  17    -0.153472228297E+03   -0.57490E-05   -0.19562E-05  4424   0.957E-02    0.387E-03
DAV:  18    -0.153472229387E+03   -0.10902E-05   -0.65164E-06  3656   0.339E-02
   1 F= -.15347223E+03 E0= -.15347223E+03  d E =-.367651E-12

ZnSnO3, as DFT relaxed it:
R3c; a 5.265, b 5.265, c 13.963, α 90.0, β 90.0, γ 120.0
Zn 6a 0.333 0.667 0.383
Sn 6a 0.333 0.667 0.665
O 18b 0.358 0.036 0.429
Zn has 6 O at 1.99–2.32 Å; Sn has 6 O at 2.04–2.10 Å.

The relaxation of ZnSnO3 on the coarser k-mesh, printed by the script:
step   energy/eV  volume/Å³  force/(eV/Å)  pressure/GPa  cycles
   1  -118.26954    112.639        0.0375        -1.543      10
   2  -118.27468    111.714        0.0029         0.073      16

VASP's OSZICAR for ZnSnO3, on the final 6×5×5 k-mesh:
       N       E                     dE             d eps       ncg     rms          rms(c)
DAV:   1    -0.118297115667E+03   -0.11830E+03   -0.19149E+00 17392   0.222E+01    0.245E+00
DAV:   2    -0.118274047928E+03    0.23068E-01   -0.21332E-01 18176   0.110E+01    0.130E+00
DAV:   3    -0.118275305778E+03   -0.12579E-02   -0.40447E-02 18232   0.352E+00    0.861E-01
DAV:   4    -0.118275485101E+03   -0.17932E-03   -0.42097E-03 18240   0.101E+00    0.841E-01
DAV:   5    -0.118275101659E+03    0.38344E-03   -0.13693E-03 16912   0.132E+00    0.340E-01
DAV:   6    -0.118275153522E+03   -0.51863E-04   -0.46173E-04 18240   0.565E-01    0.744E-02
DAV:   7    -0.118275175965E+03   -0.22443E-04   -0.45805E-05 14472   0.155E-01    0.287E-02
DAV:   8    -0.118275194993E+03   -0.19027E-04   -0.31260E-06  8168   0.154E-01    0.171E-02
DAV:   9    -0.118275192541E+03    0.24518E-05   -0.32486E-06  7432   0.463E-02
   1 F= -.11827519E+03 E0= -.11827519E+03  d E =-.534709E-24

MgSnF4, as DFT relaxed it:
P-1; a 4.922, b 5.370, c 6.529, α 73.3, β 70.4, γ 89.8
Mg 1h 0.500 0.500 0.500
Mg 1b 0.000 0.000 0.500
Sn 2i 0.741 0.235 0.058
F 2i 0.314 0.048 0.196
F 2i 0.153 0.673 0.616
F 2i 0.261 0.157 0.616
F 2i 0.480 0.534 0.193
Mg has 6 F at 1.96–2.01 Å; Sn has 5 F at 2.11–2.53 Å.

The relaxation of MgSnF4 on the coarser k-mesh, printed by the script:
step   energy/eV  volume/Å³  force/(eV/Å)  pressure/GPa  cycles
   1  -116.86747    159.068        0.0623        -1.238      11
   2  -116.88168    155.906        0.0525        -0.338      11
   3  -116.88535    154.871        0.0087         0.009      11

VASP's OSZICAR for MgSnF4, on the final 5×5×4 k-mesh:
       N       E                     dE             d eps       ncg     rms          rms(c)
DAV:   1    -0.116860125377E+03   -0.11686E+03   -0.21797E+00 11280   0.265E+01    0.929E-01
DAV:   2    -0.116876133246E+03   -0.16008E-01   -0.23924E-01 11776   0.536E+00    0.587E-01
DAV:   3    -0.116884439001E+03   -0.83058E-02   -0.33384E-02 11804   0.214E+00    0.322E-01
DAV:   4    -0.116885542596E+03   -0.11036E-02   -0.50619E-03 12352   0.871E-01    0.168E-01
DAV:   5    -0.116885782192E+03   -0.23960E-03   -0.27289E-03  9736   0.365E-01    0.441E-02
DAV:   6    -0.116885785367E+03   -0.31754E-05   -0.44533E-04 10896   0.225E-01    0.195E-02
DAV:   7    -0.116885683027E+03    0.10234E-03   -0.91498E-05  8536   0.943E-02    0.782E-03
DAV:   8    -0.116885620225E+03    0.62801E-04   -0.35819E-05  7856   0.447E-02    0.411E-03
DAV:   9    -0.116885610288E+03    0.99377E-05   -0.15030E-06  4816   0.276E-02    0.185E-03
DAV:  10    -0.116885617594E+03   -0.73061E-05   -0.96505E-07  5160   0.238E-02    0.295E-04
DAV:  11    -0.116885616455E+03    0.11387E-05   -0.61652E-07  4920   0.200E-02
   1 F= -.11688562E+03 E0= -.11688562E+03  d E =-.171441E-20

MgSn2F6, as DFT relaxed it:
P21/c; a 5.449, b 7.626, c 8.930, α 90.0, β 123.8, γ 90.0
Mg 2d 0.500 0.000 0.500
Sn 4e 0.226 0.124 0.762
F 4e 0.678 0.608 0.237
F 4e 0.218 0.697 0.892
F 4e 0.797 0.870 0.483
Mg has 6 F at 1.96–1.97 Å; Sn has 3 F at 2.08–2.12 Å.

The relaxation of MgSn2F6 on the coarser k-mesh, printed by the script:
step   energy/eV  volume/Å³  force/(eV/Å)  pressure/GPa  cycles
   1  -190.77209    332.732        0.0389        -1.031      12
   2  -190.79884    326.119        0.0421         -0.88      12
   3  -190.84018    315.093        0.0371        -0.494      12
   4  -190.85111    306.528        0.0393         0.234      12
   5  -190.85404    306.893        0.0209        -0.022      12
   6  -190.85405     308.35        0.0058        -0.045      14

VASP's OSZICAR for MgSn2F6, on the final 4×3×3 k-mesh:
       N       E                     dE             d eps       ncg     rms          rms(c)
DAV:   1    -0.190795387782E+03   -0.19080E+03   -0.33194E+00  4928   0.306E+01    0.128E+00
DAV:   2    -0.190834684277E+03   -0.39296E-01   -0.40903E-01  5368   0.615E+00    0.104E+00
DAV:   3    -0.190854492826E+03   -0.19809E-01   -0.11290E-01  5376   0.408E+00    0.543E-01
DAV:   4    -0.190854441489E+03    0.51337E-04   -0.11771E-02  5368   0.178E+00    0.354E-01
DAV:   5    -0.190855947162E+03   -0.15057E-02   -0.13546E-02  5064   0.123E+00    0.192E-01
DAV:   6    -0.190855726197E+03    0.22096E-03   -0.30300E-03  5200   0.827E-01    0.460E-02
DAV:   7    -0.190855695324E+03    0.30873E-04   -0.68429E-04  4928   0.284E-01    0.215E-02
DAV:   8    -0.190855632023E+03    0.63301E-04   -0.12579E-04  3112   0.101E-01    0.106E-02
DAV:   9    -0.190855623540E+03    0.84824E-05   -0.23776E-05  2840   0.660E-02    0.236E-03
DAV:  10    -0.190855628599E+03   -0.50590E-05   -0.33452E-06  2016   0.437E-02
   1 F= -.19085563E+03 E0= -.19085563E+03  d E =-.204967E-20

Zn2SnF6, as DFT relaxed it:
P-31m; a 5.325, b 5.325, c 5.059, α 90.0, β 90.0, γ 120.0
Zn 2d 0.667 0.333 0.500
Sn 1a 0.000 0.000 0.000
F 6k 0.364 0.364 0.281
Zn has 6 F at 2.03 Å; Sn has 6 F at 2.40 Å.

The relaxation of Zn2SnF6 on the coarser k-mesh, printed by the script:
step  energy/eV  volume/Å³  force/(eV/Å)  pressure/GPa  cycles
   1  -80.67613    126.411         0.046        -1.182      11
   2  -80.68451    123.896        0.0495         0.311      11
   3  -80.68552    124.232        0.0045         0.012      12

VASP's OSZICAR for Zn2SnF6, on the final 5×5×5 k-mesh:
       N       E                     dE             d eps       ncg     rms          rms(c)
DAV:   1    -0.807229497508E+02   -0.80723E+02   -0.27889E+00  4120   0.479E+01    0.169E+00
DAV:   2    -0.806750368195E+02    0.47913E-01   -0.35214E-01  3304   0.381E+01    0.496E-01
DAV:   3    -0.806853009231E+02   -0.10264E-01   -0.82602E-02  4088   0.329E+00    0.279E-01
DAV:   4    -0.806866986907E+02   -0.13978E-02   -0.10026E-02  3968   0.637E+00    0.117E-01
DAV:   5    -0.806865589823E+02    0.13971E-03   -0.29830E-03  3968   0.301E+00    0.331E-02
DAV:   6    -0.806866187355E+02   -0.59753E-04   -0.45468E-04  4120   0.329E-01    0.216E-02
DAV:   7    -0.806866243167E+02   -0.55812E-05   -0.29004E-05  3592   0.106E-01    0.153E-02
DAV:   8    -0.806866410296E+02   -0.16713E-04   -0.46052E-05  3248   0.155E-01    0.114E-02
DAV:   9    -0.806866330793E+02    0.79503E-05   -0.78442E-06  2416   0.106E-01    0.295E-03
DAV:  10    -0.806866329061E+02    0.17322E-06   -0.26184E-06  1584   0.301E-02
   1 F= -.80686633E+02 E0= -.80686633E+02  d E =-.610670E-31

Mg2SnF6, as DFT relaxed it:
P-31m; a 5.233, b 5.233, c 5.060, α 90.0, β 90.0, γ 120.0
Mg 2d 0.333 0.667 0.500
Sn 1a 0.000 0.000 0.000
F 6k 0.000 0.631 0.712
Mg has 6 F at 1.98 Å; Sn has 6 F at 2.42 Å.

The relaxation of Mg2SnF6 on the coarser k-mesh, printed by the script:
step  energy/eV  volume/Å³  force/(eV/Å)  pressure/GPa  cycles
   1  -79.26265    122.058        0.0472        -1.516       9
   2  -79.27068    119.631        0.0475        -0.041      10
   3  -79.27272    120.006        0.0051        -0.089      11

VASP's OSZICAR for Mg2SnF6, on the final 5×5×5 k-mesh:
       N       E                     dE             d eps       ncg     rms          rms(c)
DAV:   1    -0.792702745409E+02   -0.79270E+02   -0.12520E+00  2600   0.122E+01    0.785E-01
DAV:   2    -0.792713919773E+02   -0.11174E-02   -0.13673E-01  3080   0.423E+00    0.596E-01
DAV:   3    -0.792715212249E+02   -0.12925E-03   -0.16509E-02  2544   0.140E+00    0.278E-01
DAV:   4    -0.792724312250E+02   -0.91000E-03   -0.46861E-03  2872   0.120E+00    0.885E-02
DAV:   5    -0.792728650201E+02   -0.43380E-03   -0.13168E-03  2816   0.358E-01    0.396E-02
DAV:   6    -0.792729555395E+02   -0.90519E-04   -0.20631E-04  2480   0.244E-01    0.193E-02
DAV:   7    -0.792729842689E+02   -0.28729E-04   -0.47489E-05  2512   0.116E-01    0.918E-03
DAV:   8    -0.792729843010E+02   -0.32023E-07   -0.65503E-06  2004   0.231E-02
   1 F= -.79272984E+02 E0= -.79272984E+02  d E =-.151155E-28

ZnSnF6, as DFT relaxed it:
R-3; a 5.014, b 5.014, c 13.986, α 90.0, β 90.0, γ 120.0
Zn 3b 0.333 0.667 0.167
Sn 3a 0.000 0.000 0.000
F 18f 0.997 0.643 0.251
Zn has 6 F at 2.02 Å; Sn has 6 F at 1.97 Å.

The relaxation of ZnSnF6 on the coarser k-mesh, printed by the script:
step  energy/eV  volume/Å³  force/(eV/Å)  pressure/GPa  cycles
   1  -71.33844     106.78        0.0881        -1.347       9
   2  -71.35307    104.655        0.0874        -1.064      11
   3   -71.3636    100.143        0.0328         0.008      11
   4  -71.36513    101.496        0.0084          0.09      13

VASP's OSZICAR for ZnSnF6, on the final 6×6×5 k-mesh:
       N       E                     dE             d eps       ncg     rms          rms(c)
DAV:   1    -0.714129457228E+02   -0.71413E+02   -0.24970E+00 12144   0.601E+01    0.176E+00
DAV:   2    -0.713579982668E+02    0.54947E-01   -0.50787E-01 12160   0.424E+01    0.101E+00
DAV:   3    -0.713662032159E+02   -0.82049E-02   -0.81528E-02 14248   0.307E+00    0.939E-01
DAV:   4    -0.713659258921E+02    0.27732E-03   -0.20982E-03 13856   0.698E-01    0.334E-01
DAV:   5    -0.713658118957E+02    0.11400E-03   -0.16296E-04 15056   0.716E-01    0.253E-02
DAV:   6    -0.713658482559E+02   -0.36360E-04   -0.50843E-05 14256   0.166E-01    0.395E-02
DAV:   7    -0.713658463003E+02    0.19556E-05   -0.30299E-06  7744   0.331E-02
   1 F= -.71365846E+02 E0= -.71365846E+02  d E =-.157055E-20
